# Molecular dynamics: survival, melting and thermal motion: Ga2Ir3Pb3O12, polymorph S58

The nominal charges in Ga2Ir3Pb3O12 are Ga +3, Ir +4, Pb +2 and O -2.

Heating polymorph S58 at 20 K/ps and zero pressure in the learned potential (240 atoms, classical nuclei, and no surface, so a crystal superheats); ± is the standard error over runs, or half the step between readings if larger
run   mean order stays under 0.25 (K)  all atoms flow (K)  run ended (K)
1     2480                             2480                2640, flowing
2     2440                             2440                2600, flowing
3     2520                             2560                2720, flowing
mean  2480 ± 23                        2493 ± 35

The melt less the crystal, both at 1720 K; ± is from five blocks of 8 ps in all, doubled for their correlation, and leaves out slower swings of the melt, which may not have settled in so short a run
enthalpy, the heat of melting (meV/atom)  208 ± 15
change of volume (Å³/atom)                2.17 ± 0.18

A slab of the crystal beside its melt, which began as a third of the box, 40 ps at each temperature after 4 ps of settling; the rise is between the run's first and last 6 ps, so it misses what melted sooner and can be small where the slab has gone; ± is from the enthalpy's scatter, allowing for its correlation; only growth shows that a run is below the melting point, since a slab can stand this long above it
T (K)  enthalpy's rise (% of the heat of melting)  slab's atoms still in place, steadiest element (%)  melt on the lattice (%)
1390   -14 ± 3                                     99                                                  6 to 12
1560   -10 ± 4                                     98                                                  7 to 5
1740   -4 ± 6                                      92                                                  6 to 8
1910   -2 ± 4                                      85                                                  3 to 4
2080   45 ± 7                                      11                                                  5 to 2
2260   60 ± 6                                      2                                                   6 to 3

Fixed temperatures, 50 ps each; ± is from five blocks; the enthalpy is from the crystal at rest; order is 1 at rest, and falls to 0 in a liquid but also where whole layers slide or groups turn; moves are over the last 40 ps, after settling; relaxed is the last frame at 0 K against the start
T set (K)  found (K)  enthalpy (meV/atom)  V (Å³/atom)     mean order  elements' order  atoms beyond 2 Å, 6 Å (%)  relaxed (meV/atom)
300        302        79.3 ± 0.7           13.980 ± 0.004  0.97        0.96 to 0.99     0, 0                       -0.1
700        694        184.9 ± 1.6          14.142 ± 0.015  0.92        0.89 to 0.97     0, 0                       -0.3
1100       1114       302.3 ± 3.1          14.274 ± 0.021  0.87        0.84 to 0.95     0, 0                       0.2
1525       1519       419.3 ± 6.0          14.445 ± 0.011  0.79        0.75 to 0.91     0, 0                       0.3
1925       1962       555.4 ± 5.3          14.680 ± 0.028  0.73        0.67 to 0.88     0, 0                       0.4

Straight lines through the runs set at 300, 700, 1100, 1525 and 1925 K, against the temperatures found
volume expansion (10⁻⁶/K)  29 ± 1
heat capacity (k/atom)     3.32 ± 0.05

Motion with no defects put in: the thermal factor B at 300 K, which is 8π² times an atom's variance along one direction, among those that kept to one site; and the moves from start to end of 40 ps at 1925 K; D is an upper limit where under two atoms went 6 Å
element  B (Å²)       atoms in B  atoms beyond 2 Å  beyond 6 Å  D (cm²/s)
O        0.52 ± 0.01  144         0 of 144          0           not resolved
Ga       0.41 ± 0.01  24          0 of 24           0           not resolved
Ir       0.29 ± 0.01  36          0 of 36           0           not resolved
Pb       0.66 ± 0.02  35          0 of 36           0           not resolved

Wall time and hardware
Molecular dynamics (heating, beside the melt, fixed temperatures) in the learned potential, 240 to 720 atoms, 476688 configurations: 2412 s on one NVIDIA H100 shared with up to 1 other run
